# The study of a defect for F2-1: Na13Li5Cu4Ag2Cl24

Its self-consistent runs, the preliminary ones and those for corrections included. Energies and band edges depend on the cutoff and k-points, and different programs and functionals share no zero. A gap that is reported also takes in k-points off these meshes
| Program | Functional | Cutoff (eV) | Cell | Å³/atom | k-points | Energy (eV) | Band edges on its mesh (eV) | Pressure (GPa) | Largest force (eV/Å) |
| --- | --- | --- | --- | --- | --- | --- | --- | --- | --- |
| Our DFT code | r2scan+rvv10 | 500 | Na13Li5Ag2Cu4Cl24 | 20.030 | 7 | −88166.76021 | 4.9310 7.2021 | 0.185 | 0.0229 |
| Our DFT code | r2scan+rvv10 | 500 | Na13Li5Ag2Cu4Cl24 | 20.164 | 7 | −88166.76553 | 4.8694 7.1267 | −0.015 | 0.0082 |
| Our DFT code | r2scan+rvv10 | 500 | Na13Li5Ag2Cu4Cl24 | 20.164 | 23 | −88166.76572 | 4.8838 7.1267 | −0.015 | 0.0082 |
| Our DFT code | r2scan (the frozen core as stored) | 500 | Na13Li5Ag2Cu4Cl24 | 20.164 | 7 | −88195.91201 | 4.8873 7.1828 | 0.722 | 0.0165 |
| Our DFT code | r2scan (the frozen core as stored) | 500 | Na13Li5Ag2Cu4Cl24 | 20.164 | 23 | −88195.91219 | 4.9017 7.1828 | 0.722 | 0.0165 |
| Our DFT code | r2scan (the frozen core as stored) | 500 | Na13Li5Ag2Cu4Cl24 | 20.164 | 23 | −88195.91219 | 4.9017 7.1828 |  |  |
| Our DFT code | hse06 (the frozen core as stored) | 500 | Na13Li5Ag2Cu4Cl24 | 20.164 | 6 | −88030.97311 | 3.8303 7.3792 |  |  |
| Our DFT code | r2scan (the frozen core as stored) | 500 | Na13Li5Ag2Cu4Cl24 | 20.164 | 14 | −88195.91219 | 4.9063 7.1828 | 0.722 | 0.0165 |
| VASP | r2scan | 330 | Na13Li5Ag2Cu4Cl24 | 20.164 | 14 | −369.68429 |  | 0.526 | 0.0226 |
| VASP | r2scan+rvv10 | 330 | Na13Li5Ag2Cu4Cl24 | 20.164 | 14 | −359.24265 |  | −0.200 | 0.0239 |
| Our DFT code | r2scan | 500 | Na13Li5Ag2Cu4Cl24 | 20.164 | 7 | −88195.92682 | 4.8900 7.1882 | 0.738 | 0.0163 |
| Our DFT code | r2scan | 500 | Na13Li5Ag2Cu4Cl24 | 20.164 | 23 | −88195.92700 | 4.9043 7.1882 | 0.738 | 0.0163 |
| Our DFT code | r2scan | 500 | Na13Li5Ag2Cu4Cl24 | 20.164 | 7 | −88195.92682 | 4.8900 7.1882 |  |  |
| Our DFT code | r2scan | 500 | Na13Li5Ag2Cu4Cl24 | 20.164 | 10 | −88195.92700 | 4.9065 7.1882 |  |  |
| VASP | r2scan+rvv10 | 330 | Ag1 | 17.278 | 104 | −21.04334 |  | −2.380 | 0.0000 |
| VASP | r2scan+rvv10 | 330 | Cu1 | 11.438 | 145 | −10.54021 |  | −0.856 | 0.0000 |
| VASP | r2scan+rvv10 | 330 | Li1 | 21.007 | 104 | −2.31577 |  | 0.021 | 0.0000 |
| VASP | r2scan+rvv10 | 330 | Na1 | 37.656 | 56 | −3.27556 |  | −0.249 | 0.0000 |
| Our DFT code | r2scan+rvv10 (spin) | 500 | Ag1Cl1 | 21.444 | 16 | −8686.32913 | 7.6884 9.1036 | −1.591 | 0.0000 |
| Our DFT code | r2scan+rvv10 | 500 | Ag1Cl1 | 20.808 | 10 | −8686.33447 | 8.0566 9.6260 | −0.030 | 0.0000 |
| Our DFT code | r2scan+rvv10 | 500 | Ag1Cl1 | 20.808 | 45 | −8686.33623 | 8.2089 9.6254 | −0.056 | 0.0000 |
| Our DFT code | r2scan+rvv10 (spin) | 500 | Cl4Cu3 | 20.841 | 12 | −24226.81543 |  | −0.455 | 0.0482 |
| Our DFT code | r2scan+rvv10 (spin) | 500 | Cl4Cu3 | 20.550 | 18 | −24226.83278 |  | −0.220 | 0.0296 |
| Our DFT code | r2scan+rvv10 | 420 | Cl4Cu3 | 20.550 | 20 | −24226.79570 |  | −0.410 | 0.0118 |
| Our DFT code | r2scan+rvv10 (spin) | 420 | Cl4Cu3 | 20.550 | 20 | −24226.81629 |  | −0.215 | 0.0268 |
| Our DFT code | r2scan+rvv10 (spin) | 420 | Cl4Cu3 | 20.550 | 20 | −24226.81635 |  | −0.211 | 0.0262 |
| Our DFT code | r2scan+rvv10 (spin) | 420 | Cl4Cu3 | 20.550 | 26 | −24226.81633 |  | −0.212 | 0.0259 |
| Our DFT code | r2scan+rvv10 (spin) | 500 | Cl4Cu3 | 20.550 | 66 | −24226.83334 |  | −0.210 | 0.0299 |
| Our DFT code | r2scan+rvv10 (spin) | 500 | Li1Cl1 | 16.998 | 20 | −1292.07630 | 1.2589 8.3681 | −1.232 | 0.0000 |
| Our DFT code | r2scan+rvv10 | 500 | Li1Cl1 | 16.384 | 16 | −1292.08098 | 1.5826 8.9243 | 0.025 | 0.0000 |
| Our DFT code | r2scan+rvv10 | 500 | Li1Cl1 | 16.384 | 56 | −1292.08111 | 1.5824 8.9242 | 0.021 | 0.0000 |
| Our DFT code | r2scan+rvv10 (spin) | 500 | Na1Cl1 | 21.943 | 16 | −2575.26157 | 0.8381 6.7464 | −0.482 | 0.0000 |
| Our DFT code | r2scan+rvv10 | 500 | Na1Cl1 | 21.677 | 10 | −2575.26246 | 0.9345 6.8956 | −0.138 | 0.0000 |
| Our DFT code | r2scan+rvv10 | 500 | Na1Cl1 | 21.677 | 45 | −2575.26263 | 0.9342 6.8955 | −0.141 | 0.0000 |
| Our DFT code | r2scan+rvv10 (spin) | 500 | Na4Ag1Cl5 | 21.953 | 12 | −18987.32413 | 3.3640 6.6320 | −0.841 | 0.0400 |
| Our DFT code | r2scan+rvv10 | 500 | Na4Ag1Cl5 | 21.391 | 9 | −18987.33823 | 3.5787 6.9751 | −0.001 | 0.0056 |
| Our DFT code | r2scan+rvv10 | 500 | Na4Ag1Cl5 | 21.391 | 48 | −18987.33967 | 3.6689 6.9749 | −0.005 | 0.0057 |

Its other runs
| Program | Run | Functional | Cutoff or basis | Atoms | k-mesh | Charge | Energy (eV) | Levels round the gap (eV) |
| --- | --- | --- | --- | --- | --- | --- | --- | --- |
| VASP | supercell | pbesol | 300 eV | 96 | one point |  | −338.13088 | 2.749 2.788 4.928 5.598 |
| VASP | supercell | pbesol | 300 eV | 97 | one point | +1 | −343.22121 | 2.795 2.879 4.547 5.156 |
| VASP | supercell | pbesol | 300 eV | 97 | one point | +1 | −342.82634 | 2.811 2.867 4.893 5.405 |
| VASP | supercell | pbesol | 300 eV | 97 | one point | +3 | −347.72126 | 2.130 2.160 2.191 4.844 |
| VASP | supercell | pbesol | 300 eV | 97 | one point | +3 | −347.87356 | 2.176 2.220 2.229 4.876 |
| VASP | supercell | pbesol | 300 eV | 97 | one point | -1 | −335.32097 | 2.856 3.260 5.047 5.375 |
| VASP | supercell | pbesol | 300 eV | 97 | one point | -1 | −335.48948 | 2.933 3.185 5.096 5.384 |
| VASP | supercell | pbesol | 300 eV | 97 | one point |  | −339.01404 | 2.853 3.907 5.084 5.660; 2.796 2.855 4.245 5.114 |
| VASP | supercell | pbesol | 300 eV | 97 | one point |  | −339.10301 | 2.898 3.744 4.986 5.449; 2.852 2.909 4.044 5.008 |
| VASP | supercell | pbesol | 300 eV | 97 | one point | +2 | −345.89469 | 2.306 2.331 4.643 5.223; 2.464 2.481 2.501 4.650 |
| VASP | supercell | r2scan+rvv10 | 330 eV | 96 | one point |  | −718.54358 | 2.556 2.601 5.108 5.741 |
| VASP | supercell | r2scan+rvv10 | 330 eV | 97 | one point | +1 | −741.15640 | 2.625 2.698 4.591 5.330 |
| VASP | supercell | r2scan+rvv10 | 330 eV | 97 | one point | -1 | −733.55551 | 2.774 3.041 5.270 5.538 |
| VASP | supercell | r2scan+rvv10 | 330 eV | 97 | one point |  | −737.12199 | 2.722 3.515 5.114 5.566; 2.684 2.728 4.096 5.150 |
| VASP | supercell | pbesol | 300 eV | 96 | one point |  | −338.16945 | 2.715 2.762 4.814 5.396 |
